# Phonons of HgBi2Cl10 in DFT: Hg3Bi5Cl28

Calculated with VASP (r²SCAN+rVV10) and phonopy.

## The displacements

| Run | Atom | Displacement (Å) | Energy above the undisplaced cell (meV) | Restoring force over displacement (eV/Å²) | Electronic steps |
| --- | --- | --- | --- | --- | --- |
| 1 | Cl 1 | 0.0149 −0.0133 0.0001 | 1.77 | 10.128 | 8 |
| 2 | Cl 1 | 0.0152 0.0130 −0.0001 | 0.15 | 2.019 | 8 |
| 3 | Cl 1 | −0.0057 −0.0080 0.0174 | 1.43 | 5.968 | 8 |
| 4 | Cl 5 | 0.0149 −0.0133 0.0001 | 2.11 | 7.790 | 8 |
| 5 | Cl 5 | 0.0152 0.0130 −0.0001 | 0.49 | 2.272 | 8 |
| 6 | Cl 5 | −0.0057 −0.0080 0.0174 | 0.70 | 3.064 | 8 |
| 7 | Cl 9 | 0.0149 −0.0133 0.0001 | 2.16 | 9.468 | 8 |
| 8 | Cl 9 | 0.0152 0.0130 −0.0001 | 0.70 | 2.070 | 8 |
| 9 | Cl 9 | −0.0057 −0.0080 0.0174 | 0.97 | 6.054 | 9 |
| 10 | Cl 13 | 0.0149 −0.0133 0.0001 | 0.48 | 2.672 | 8 |
| 11 | Cl 13 | 0.0152 0.0130 −0.0001 | 1.80 | 7.781 | 9 |
| 12 | Cl 13 | −0.0057 −0.0080 0.0174 | 0.14 | 3.262 | 9 |
| 13 | Cl 17 | 0.0149 −0.0133 0.0001 | 0.90 | 3.683 | 9 |
| 14 | Cl 17 | 0.0152 0.0130 −0.0001 | 1.52 | 4.308 | 8 |
| 15 | Cl 17 | −0.0057 −0.0080 0.0174 | 1.65 | 6.331 | 8 |
| 16 | Cl 21 | 0.0149 −0.0133 0.0001 | 0.15 | 2.074 | 8 |
| 17 | Cl 21 | 0.0152 0.0130 −0.0001 | 1.30 | 5.496 | 8 |
| 18 | Cl 21 | −0.0057 −0.0080 0.0174 | 0.25 | 2.555 | 9 |
| 19 | Cl 25 | 0.0149 −0.0133 0.0001 | 0.92 | 7.283 | 8 |
| 20 | Cl 25 | 0.0152 0.0130 −0.0001 | 0.43 | 2.293 | 8 |
| 21 | Cl 25 | −0.0057 −0.0080 0.0174 | 0.50 | 3.036 | 9 |
| 22 | Cl 29 | 0.0149 −0.0133 0.0001 | 0.56 | 3.710 | 8 |
| 23 | Cl 29 | 0.0152 0.0130 −0.0001 | 0.16 | 4.202 | 8 |
| 24 | Cl 29 | −0.0057 −0.0080 0.0174 | 0.98 | 6.767 | 8 |
| 25 | Cl 33 | 0.0149 −0.0133 0.0001 | 0.66 | 2.079 | 8 |
| 26 | Cl 33 | 0.0152 0.0130 −0.0001 | 0.93 | 5.707 | 8 |
| 27 | Cl 33 | −0.0057 −0.0080 0.0174 | 0.75 | 2.484 | 9 |
| 28 | Cl 37 | 0.0149 −0.0133 0.0001 | 0.60 | 2.587 | 8 |
| 29 | Cl 37 | 0.0152 0.0130 −0.0001 | 1.43 | 8.165 | 8 |
| 30 | Cl 37 | −0.0057 −0.0080 0.0174 | 1.18 | 3.189 | 9 |
| 31 | Hg 41 | 0.0149 −0.0133 0.0001 | 0.63 | 3.255 | 8 |
| 32 | Hg 41 | 0.0152 0.0130 −0.0001 | 2.62 | 13.335 | 8 |
| 33 | Hg 41 | −0.0057 −0.0080 0.0174 | 0.54 | 2.731 | 8 |
| 34 | Bi 45 | 0.0149 −0.0133 0.0001 | 1.64 | 8.308 | 8 |
| 35 | Bi 45 | 0.0152 0.0130 −0.0001 | 2.12 | 8.056 | 8 |
| 36 | Bi 45 | −0.0057 −0.0080 0.0174 | 1.18 | 6.122 | 8 |
| 37 | Bi 49 | 0.0149 −0.0133 0.0001 | 1.59 | 7.856 | 8 |
| 38 | Bi 49 | 0.0152 0.0130 −0.0001 | 1.05 | 7.714 | 8 |
| 39 | Bi 49 | −0.0057 −0.0080 0.0174 | 1.31 | 6.455 | 8 |
| 40 | Cl 1 | −0.0149 0.0133 −0.0001 | 2.15 | 9.470 | 8 |
| 41 | Cl 1 | −0.0152 −0.0130 0.0001 | 0.70 | 2.185 | 8 |
| 42 | Cl 1 | 0.0057 0.0080 −0.0174 | 0.97 | 6.054 | 8 |
| 43 | Cl 5 | −0.0149 0.0133 −0.0001 | 0.90 | 7.298 | 9 |
| 44 | Cl 5 | −0.0152 −0.0130 0.0001 | 0.43 | 2.308 | 8 |
| 45 | Cl 5 | 0.0057 0.0080 −0.0174 | 0.51 | 2.995 | 8 |
| 46 | Cl 9 | −0.0149 0.0133 −0.0001 | 1.75 | 10.099 | 8 |
| 47 | Cl 9 | −0.0152 −0.0130 0.0001 | 0.13 | 2.098 | 8 |
| 48 | Cl 9 | 0.0057 0.0080 −0.0174 | 1.43 | 5.948 | 8 |
| 49 | Cl 13 | −0.0149 0.0133 −0.0001 | 0.58 | 2.586 | 8 |
| 50 | Cl 13 | −0.0152 −0.0130 0.0001 | 1.40 | 8.186 | 8 |
| 51 | Cl 13 | 0.0057 0.0080 −0.0174 | 1.15 | 3.169 | 8 |
| 52 | Cl 17 | −0.0149 0.0133 −0.0001 | 0.57 | 3.699 | 9 |
| 53 | Cl 17 | −0.0152 −0.0130 0.0001 | 0.17 | 4.152 | 8 |
| 54 | Cl 17 | 0.0057 0.0080 −0.0174 | 0.96 | 6.730 | 8 |
| 55 | Cl 21 | −0.0149 0.0133 −0.0001 | 0.68 | 2.071 | 9 |
| 56 | Cl 21 | −0.0152 −0.0130 0.0001 | 0.95 | 5.747 | 8 |
| 57 | Cl 21 | 0.0057 0.0080 −0.0174 | 0.76 | 2.510 | 8 |
| 58 | Cl 25 | −0.0149 0.0133 −0.0001 | 2.09 | 7.765 | 8 |
| 59 | Cl 25 | −0.0152 −0.0130 0.0001 | 0.48 | 2.257 | 9 |
| 60 | Cl 25 | 0.0057 0.0080 −0.0174 | 0.71 | 3.022 | 8 |
| 61 | Cl 29 | −0.0149 0.0133 −0.0001 | 0.92 | 3.672 | 9 |
| 62 | Cl 29 | −0.0152 −0.0130 0.0001 | 1.54 | 4.286 | 8 |
| 63 | Cl 29 | 0.0057 0.0080 −0.0174 | 1.64 | 6.325 | 8 |
| 64 | Cl 33 | −0.0149 0.0133 −0.0001 | 0.17 | 2.070 | 8 |
| 65 | Cl 33 | −0.0152 −0.0130 0.0001 | 1.31 | 5.529 | 9 |
| 66 | Cl 33 | 0.0057 0.0080 −0.0174 | 0.25 | 2.536 | 8 |
| 67 | Cl 37 | −0.0149 0.0133 −0.0001 | 0.45 | 2.656 | 8 |
| 68 | Cl 37 | −0.0152 −0.0130 0.0001 | 1.77 | 7.840 | 8 |
| 69 | Cl 37 | 0.0057 0.0080 −0.0174 | 0.11 | 3.273 | 8 |
| 70 | Hg 41 | −0.0149 0.0133 −0.0001 | 0.65 | 3.222 | 8 |
| 71 | Hg 41 | −0.0152 −0.0130 0.0001 | 2.69 | 13.252 | 8 |
| 72 | Hg 41 | 0.0057 0.0080 −0.0174 | 0.56 | 2.738 | 8 |
| 73 | Bi 45 | −0.0149 0.0133 −0.0001 | 1.60 | 7.824 | 9 |
| 74 | Bi 45 | −0.0152 −0.0130 0.0001 | 1.03 | 7.698 | 8 |
| 75 | Bi 45 | 0.0057 0.0080 −0.0174 | 1.34 | 6.498 | 8 |
| 76 | Bi 49 | −0.0149 0.0133 −0.0001 | 1.64 | 8.348 | 9 |
| 77 | Bi 49 | −0.0152 −0.0130 0.0001 | 2.10 | 8.054 | 9 |
| 78 | Bi 49 | 0.0057 0.0080 −0.0174 | 1.20 | 6.127 | 8 |

## The run that the report quotes

```
DAV:   2    -0.936683979664E+03   -0.35906E-01   -0.73963E-01  1008   0.367E+00    0.336E+00
DAV:   3    -0.936687250851E+03   -0.32712E-02   -0.68390E-02   976   0.994E-01    0.976E-01
DAV:   4    -0.936688312231E+03   -0.10614E-02   -0.76183E-03  1016   0.414E-01    0.497E-01
DAV:   5    -0.936688582379E+03   -0.27015E-03   -0.16994E-03   944   0.118E-01    0.193E-01
DAV:   6    -0.936688514780E+03    0.67598E-04   -0.38802E-04   944   0.951E-02    0.670E-02
DAV:   7    -0.936688521171E+03   -0.63908E-05   -0.11356E-04   832   0.269E-02    0.309E-02
DAV:   8    -0.936688521852E+03   -0.68094E-06   -0.64730E-06   528   0.138E-02
   1 F= -.93668852E+03 E0= -.93668852E+03  d E =-.661645E-69
```

```
  FREE ENERGIE OF THE ION-ELECTRON SYSTEM (eV)
  ---------------------------------------------------
  free  energy   TOTEN  =      -936.68852185 eV

  energy  without entropy=     -936.68852185  energy(sigma->0) =     -936.68852185
 POSITION                                       TOTAL-FORCE (eV/Angst)
 -----------------------------------------------------------------------------------
     10.54014     -3.90907      0.11780         0.016986      0.000313     -0.007634
      6.39780      3.66970      0.04570         0.015349      0.001057     -0.006443
     10.74282      3.67421      0.05850         0.016857     -0.000202     -0.007965
      6.19511     -3.91358      0.10500         0.015174      0.001809     -0.006985
      4.16392      0.87439      3.37198        -0.019117      0.021712     -0.004424
      8.50895      0.87890      3.38478        -0.021850      0.021783     -0.004597
     12.85397      0.88341      3.39758        -0.020445      0.021671     -0.002896
      8.30626     -6.70438      3.44408        -0.021202      0.022017     -0.001882
      3.96484     -9.68483      9.40611        -0.016689     -0.001925      0.006397
     -0.17750     -2.10606      9.33401        -0.018442     -0.000118      0.007110
      4.16752     -2.10155      9.34681        -0.016596     -0.002337      0.006051
      8.51254     -2.09704      9.35961        -0.018255     -0.001201      0.007613
      2.01135      0.24742      0.87231        -0.005432     -0.011311      0.022787
      6.35637      0.25194      0.88511         0.115405      0.059434      0.122246
     10.70139      0.25645      0.89790        -0.007311     -0.009668      0.021851
     15.04641      0.26096      0.91070        -0.006809     -0.009908      0.022783
     12.78731     -1.88149      5.47210        -0.028285     -0.018154     -0.038713
     -0.24776     -1.89503      5.43370        -0.028652     -0.018877     -0.036794
      4.09726     -1.89052      5.44650        -0.025829     -0.018213     -0.038206
      8.44228     -1.88601      5.45930        -0.027520     -0.018301     -0.039010
     10.51158     -3.68429      7.50248         0.002276     -0.017125      0.007439
      6.36925      3.89448      7.43039         0.000888     -0.016314      0.006068
      1.82154     -3.69331      7.47688         0.008176     -0.011381      0.011068
      6.16656     -3.68880      7.48968         0.002110     -0.016776      0.009241
     10.74602      0.70198      6.03126         0.020979     -0.020961      0.002141
      6.19831     -6.88581      6.07776         0.018772     -0.020587      0.004770
     10.54333     -6.88130      6.09055         0.019568     -0.020943      0.003847
      6.40099      0.69747      6.01846         0.017976     -0.020800      0.002051
     10.60969     -4.11625      4.01738         0.029080      0.019338      0.037403
      6.46736      3.46252      3.94528         0.029756      0.019293      0.036969
      1.91965     -4.12528      3.99178         0.031644      0.019237      0.037720
      6.26467     -4.12076      4.00458         0.028772      0.018546      0.039301
     12.88456     -2.31473      1.98719        -0.001831      0.015837     -0.008135
      8.74223      5.26403      1.91509        -0.002040      0.015929     -0.006381
      4.19452     -2.32376      1.96159         0.003894      0.021398     -0.004405
      8.53954     -2.31925      1.97439        -0.003042      0.016433     -0.009441
      4.00577     -6.26670      8.56555         0.004535      0.007171     -0.025254
      8.35079     -6.26219      8.57835         0.002917      0.008897     -0.024990
      4.20846      1.31658      8.50625         0.002336      0.008855     -0.025890
      8.55348      1.32109      8.51905         0.118004      0.075221      0.066068
      1.28661     -5.42892     10.01412        -0.242808     -0.124045     -0.197522
      5.61642     -5.43740     10.02698         0.010322      0.001332      0.001150
      9.96145     -5.43289     10.03977         0.003179      0.002516      0.001343
      5.81911      2.14588      9.96768         0.010178      0.001263      0.001084
      4.79485      2.70692      5.77992        -0.015130     -0.019996     -0.007773
      9.13987      2.71143      5.79272        -0.027785     -0.029749     -0.003548
      4.59216     -4.87636      5.83922        -0.015524     -0.018805     -0.017297
      8.93718     -4.87185      5.85202        -0.016062     -0.019370     -0.011499
     10.11462     -1.13074      3.62379         0.018728      0.018477      0.015538
     14.45964     -1.12623      3.63658         0.017852      0.019055      0.011881
      1.42457     -1.13977      3.59819         0.018440      0.019613      0.006036
      5.76960     -1.13525      3.61099         0.006506      0.008858      0.019732
 -----------------------------------------------------------------------------------
    total drift:                               -0.000847     -0.005499      0.002725
```

## Frequencies at the wave vectors that the supercell holds, in THz

(0.250, 0.500, −0.250): 0.66 0.80 0.89 1.01 1.07 1.18 1.41 1.51 1.73 1.82 1.92 2.05 2.31 2.75 2.90 3.21 3.36 3.53 3.63 3.78 4.02 4.07 4.33 4.44 4.48 4.51 5.07 5.37 5.59 5.84 6.88 7.13 7.49 7.81 8.25 8.40 8.91 10.41 14.97

(0.500, 0.000, 0.500): 0.72 0.90 0.97 1.10 1.21 1.32 1.34 1.57 1.68 1.86 2.04 2.42 2.54 2.74 2.93 2.95 3.29 3.39 3.62 3.69 3.80 3.89 4.20 4.21 4.64 5.02 5.13 5.34 5.53 5.75 6.58 7.09 7.16 7.58 7.95 8.71 9.08 10.41 14.96
